# A search for the full decomposition for S98: K2NaCa6Ta6Tl2CuO24

Its self-consistent runs, the preliminary ones and those for corrections included. Energies and band edges depend on the cutoff and k-points, and different programs and functionals share no zero
| Program | Functional | Cutoff (eV) | Cell | Å³/atom | k-points | Energy (eV) | Pressure (GPa) | Largest force (eV/Å) |
| --- | --- | --- | --- | --- | --- | --- | --- | --- |
| VASP | r2scan+rvv10 (spin) | 500 | Tl4O2 | 23.968 | 8 | −226.03587 |  | 0.0510 |
| VASP | r2scan+rvv10 | 600 | Tl4O2 | 22.494 | 8 | −226.08005 | −0.036 | 0.0064 |
| VASP | r2scan+rvv10 | 600 | Tl4O2 | 22.494 | 21 | −226.05243 | 0.114 | 0.0413 |
| VASP | r2scan+rvv10 (spin) | 500 | Ca16Ta8O36 | 12.750 | 5 | −1004.24759 |  | 0.1351 |
| VASP | r2scan+rvv10 | 600 | Ca16Ta8O36 | 12.610 | 4 | −1004.37283 | 0.014 | 0.0121 |
| VASP | r2scan+rvv10 | 600 | Ca16Ta8O36 | 12.610 | 12 | −1004.37769 | 0.016 | 0.0121 |
| VASP | r2scan+rvv10 (spin) | 500 | Tl2Cu4O4 | 15.017 | 11 | −177.37062 |  | 0.2411 |
| VASP | r2scan+rvv10 (spin) | 600 | Tl2Cu4O4 | 14.679 | 11 | −177.37450 | 0.060 | 0.0044 |
| VASP | r2scan+rvv10 (spin) | 600 | Tl2Cu4O4 | 14.679 | 42 | −177.37638 | −0.035 | 0.0053 |
| VASP | r2scan+rvv10 | 500 | Tl2Cu4O4 | 14.679 | 17 | −176.92687 |  | 0.1198 |
| VASP | r2scan+rvv10 (spin) | 500 | Tl2Cu4O4 | 14.679 | 17 | −177.39944 |  | 0.0069 |
| VASP | r2scan+rvv10 (spin) | 500 | Tl2Cu4O4 | 14.679 | 17 | −177.36654 |  | 0.0417 |
| VASP | r2scan+rvv10 (spin) | 500 | Tl4Cu8O8 | 14.679 | 14 | −354.81322 |  | 0.0878 |
| VASP | r2scan+rvv10 (spin) | 500 | Tl2Cu4O4 | 14.679 | 18 | −177.39836 |  | 0.0083 |
| VASP | r2scan+rvv10 (spin) | 500 | Tl4Cu8O8 | 14.679 | 12 | −354.79166 |  | 0.0118 |
| VASP | r2scan+rvv10 (spin) | 500 | Tl4Cu8O8 | 14.679 | 12 | −354.74129 |  | 0.0342 |
| VASP | r2scan+rvv10 (spin) | 600 | Tl4Cu8O8 | 14.679 | 24 | −354.77456 | −0.076 | 0.0884 |
| VASP | r2scan+rvv10 (spin) | 500 | K1Ta1O3 | 12.738 | 10 | −91.10489 |  | 0.0000 |
| VASP | r2scan+rvv10 | 600 | K1Ta1O3 | 12.627 | 8 | −91.10720 | 0.061 | 0.0000 |
| VASP | r2scan+rvv10 | 600 | K1Ta1O3 | 12.627 | 28 | −91.11709 | 0.030 | 0.0000 |
| VASP | r2scan+rvv10 (spin) | 500 | Na4Ta4O12 | 11.699 | 10 | −344.12343 |  | 0.0369 |
| VASP | r2scan+rvv10 | 600 | Na4Ta4O12 | 11.554 | 8 | −344.09941 | 0.116 | 0.0099 |
| VASP | r2scan+rvv10 | 600 | Na4Ta4O12 | 11.554 | 26 | −344.13750 | 0.097 | 0.0139 |
| VASP | r2scan+rvv10 (spin) | 500 | Ca1Cu5 | 14.711 | 12 | −64.92355 |  | 0.0000 |
| VASP | r2scan+rvv10 | 600 | Ca1Cu5 | 14.546 | 20 | −64.98134 | −0.146 | 0.0000 |
| VASP | r2scan+rvv10 (spin) | 500 | Ca1Cu5 | 14.546 | 40 | −65.04885 |  | 0.0000 |
| VASP | r2scan+rvv10 | 500 | Ca1Cu5 | 14.546 | 40 | −65.04885 |  | 0.0000 |
| VASP | r2scan+rvv10 | 600 | Ca1Cu5 | 14.546 | 60 | −65.03268 | −0.056 | 0.0000 |
| VASP | r2scan+rvv10 (spin) | 500 | Ca10Cu10 | 23.626 | 8 | −224.07592 |  | 0.0627 |
| VASP | r2scan+rvv10 | 600 | Ca10Cu10 | 23.272 | 8 | −224.08261 | 0.091 | 0.0073 |
| VASP | r2scan+rvv10 (spin) | 500 | Ca10Cu10 | 23.272 | 21 | −224.06044 |  | 0.0656 |
| VASP | r2scan+rvv10 | 500 | Ca10Cu10 | 23.272 | 21 | −224.06045 |  | 0.0664 |
| VASP | r2scan+rvv10 | 600 | Ca10Cu10 | 23.272 | 36 | −224.01385 | −0.137 | 0.0456 |
| VASP | r2scan+rvv10 (spin) | 500 | Ca28Tl11 | 34.036 | 6 | −921.55378 |  | 0.0628 |
| VASP | r2scan+rvv10 | 600 | Ca28Tl11 | 32.767 | 6 | −921.85283 | 0.001 | 0.0110 |
| VASP | r2scan+rvv10 | 600 | Ca28Tl11 | 32.767 | 21 | −921.85742 | −0.000 | 0.0123 |
